# The study of a defect in HSE06 for S1: Zn3Ag2As2O9

Its self-consistent runs, the preliminary ones and those for corrections included. Energies and band edges depend on the cutoff and k-points, and different programs and functionals share no zero. A gap that is reported also takes in k-points off these meshes
| Program | Functional | Cutoff (eV) | Cell | Å³/atom | k-points | Energy (eV) | Band edges on its mesh (eV) | Pressure (GPa) | Largest force (eV/Å) |
| --- | --- | --- | --- | --- | --- | --- | --- | --- | --- |
| Our DFT code | r2scan+rvv10 | 500 | Ag2Zn3As2O9 | 12.565 | 26 | −40016.07529 | 7.8529 9.1624 | −0.477 | 0.0704 |
| Our DFT code | r2scan+rvv10 | 500 | Ag2Zn3As2O9 | 12.529 | 26 | −40016.07672 | 7.8849 9.2170 | 0.007 | 0.0118 |
| Our DFT code | r2scan+rvv10 | 500 | Ag2Zn3As2O9 | 12.529 | 123 | −40016.07728 | 7.8927 9.2170 | 0.008 | 0.0116 |
| Our DFT code | r2scan (the frozen core as stored) | 500 | Ag2Zn3As2O9 | 12.529 | 26 | −40027.95004 | 7.8970 9.2791 | 1.328 | 0.0686 |
| Our DFT code | r2scan (the frozen core as stored) | 500 | Ag2Zn3As2O9 | 12.529 | 123 | −40027.95056 | 7.9050 9.2791 | 1.329 | 0.0684 |
| Our DFT code | r2scan (the frozen core as stored) | 500 | Ag2Zn3As2O9 | 12.529 | 123 | −40027.95056 | 7.9050 9.2791 |  |  |
| Our DFT code | hse06 (the frozen core as stored) | 500 | Ag2Zn3As2O9 | 12.529 | 51 | −39959.73554 | 7.0358 9.6452 |  |  |
| Our DFT code | r2scan (the frozen core as stored) | 500 | Ag2Zn3As2O9 | 12.529 | 51 | −40027.95053 | 7.9087 9.2791 | 1.329 | 0.0685 |
| VASP | r2scan | 420 | Ag2Zn3As2O9 | 12.529 | 51 | −172.71157 |  | 0.366 | 0.3017 |
| VASP | r2scan+rvv10 | 420 | Ag2Zn3As2O9 | 12.529 | 51 | −169.08613 |  | −0.870 | 0.3647 |
| Our DFT code | r2scan | 500 | Ag2Zn3As2O9 | 12.529 | 26 | −40027.93744 | 7.9003 9.2817 | 1.379 | 0.0588 |
| Our DFT code | r2scan | 500 | Ag2Zn3As2O9 | 12.529 | 123 | −40027.93797 | 7.9083 9.2816 | 1.380 | 0.0587 |
| Our DFT code | r2scan | 500 | Ag2Zn3As2O9 | 12.529 | 26 | −40027.93744 | 7.9003 9.2817 |  |  |
| Our DFT code | r2scan | 500 | Ag2Zn3As2O9 | 12.529 | 62 | −40027.93794 | 7.9119 9.2816 |  |  |

Its other runs
| Program | Run | Functional | Cutoff or basis | Atoms | k-mesh | Charge | Energy (eV) | Levels round the gap (eV) |
| --- | --- | --- | --- | --- | --- | --- | --- | --- |
| VASP | supercell | pbesol | 300 eV | 80 | one point |  | −427.16801 | 3.063 3.070 4.432 5.490 |
| VASP | supercell | pbesol | 300 eV | 80 | one point | -1 | −424.69593 | 3.005 3.383 4.436 5.453 |
| VASP | supercell | pbesol | 300 eV | 80 | one point | -1 | −424.65496 | 3.020 3.365 4.429 5.465 |
| VASP | supercell | pbesol | 300 eV | 80 | one point | -1 | −424.72908 | 3.006 3.268 4.441 5.470 |
| VASP | supercell | pbesol | 300 eV | 80 | one point | +1 | −430.83435 | 2.959 2.997 3.004 4.462 |
| VASP | supercell | pbesol | 300 eV | 80 | one point | +1 | −430.85293 | 2.980 3.008 3.030 4.469 |
| VASP | supercell | pbesol | 300 eV | 80 | one point | +1 | −428.79341 | 3.003 3.042 3.065 4.554 |
| VASP | supercell | pbesol | 300 eV | 80 | one point |  | −427.85936 | 2.987 2.998 4.447 5.472; 3.027 3.058 3.081 4.458 |
| VASP | supercell | pbesol | 300 eV | 80 | one point |  | −427.85969 | 2.991 3.010 4.448 5.474; 3.046 3.065 3.082 4.459 |
| VASP | supercell | r2scan+rvv10 | 420 eV | 80 | one point |  | −845.51355 | 2.440 2.442 4.498 5.582 |
| VASP | supercell | r2scan+rvv10 | 420 eV | 80 | one point | -1 | −836.59041 | 2.372 2.721 4.501 5.549 |
| VASP | supercell | r2scan+rvv10 | 420 eV | 80 | one point |  | −839.24484 | 2.443 2.548 4.513 5.551; 2.468 2.579 2.630 4.528 |
| VASP | supercell distorted for a carrier | pbesol | 300 eV | 80 | one point | -1 | −424.30252 | 2.975 4.202 4.459 5.484 |
| VASP | supercell distorted for a carrier | pbesol | 300 eV | 80 | one point | -1 | −424.32102 | 2.974 4.186 4.459 5.484 |
| VASP | supercell distorted for a carrier | pbesol | 300 eV | 80 | one point | -1 | −424.31650 | 2.978 4.186 4.460 5.484 |
| VASP | supercell distorted for a carrier | pbesol | 300 eV | 80 | one point | -1 | −424.30931 | 2.967 4.190 4.454 5.478 |
| VASP | supercell distorted for a carrier | pbesol | 300 eV | 80 | one point | -1 | −424.32884 | 2.968 4.177 4.456 5.481 |
| VASP | supercell distorted for a carrier | r2scan+rvv10 | 420 eV | 80 | one point | -1 | −835.98272 | 2.423 3.965 4.511 5.566 |
| VASP | supercell | pbesol | 300 eV | 80 | one point | -1 | −424.71484 | 3.028 3.311 4.451 5.467 |
| VASP | supercell | hse06 | 420 eV | 80 | one point |  | −513.87627 | 1.639 1.764 4.926 5.982; 1.640 1.765 2.823 4.943 |
| VASP | supercell | hse06 | 420 eV | 80 | one point | -1 | −511.43319 | 1.488 1.912 4.908 5.985 |
| VASP | supercell | hse06 | 420 eV | 80 | one point |  | −513.41797 | 1.560 1.568 4.908 6.022 |
| VASP | supercell | hse06 | 420 eV | 80 | one point |  | −514.00721 | 1.566 1.605 4.934 5.969; 1.567 1.606 3.102 4.952 |
